# A search for the first reaction for F2-14: Mn5Co3F26

Its self-consistent runs, the preliminary ones and those for corrections included. Energies and band edges depend on the cutoff and k-points, and different programs and functionals share no zero
| Program | Functional | Cutoff (eV) | Cell | Å³/atom | k-points | Energy (eV) | Pressure (GPa) | Largest force (eV/Å) |
| --- | --- | --- | --- | --- | --- | --- | --- | --- |
| VASP | r2scan+rvv10 (spin) | 500 | Mn4F16 | 12.759 | 8 | −160.50794 |  | 0.4167 |
| VASP | r2scan+rvv10 (spin) | 600 | Mn4F16 | 11.637 | 6 | −160.60097 | −0.020 | 0.0167 |
| VASP | r2scan+rvv10 | 500 | Mn4F16 | 11.637 | 8 | −150.71320 |  | 0.6230 |
| VASP | r2scan+rvv10 (spin) | 500 | Mn4F16 | 11.637 | 8 | −160.61188 |  | 0.0432 |
| VASP | r2scan+rvv10 (spin) | 500 | Mn4F16 | 11.637 | 10 | −160.62402 |  | 0.0879 |
| VASP | r2scan+rvv10 (spin) | 500 | Mn4F16 | 11.637 | 8 | −160.61039 |  | 0.0365 |
| VASP | r2scan+rvv10 (spin) | 500 | Mn8F32 | 11.637 | 7 | −321.16891 |  | 0.0856 |
| VASP | r2scan+rvv10 (spin) | 500 | Mn4F16 | 11.637 | 11 | −160.61370 |  | 0.0407 |
| VASP | r2scan+rvv10 (spin) | 600 | Mn4F16 | 11.637 | 27 | −160.61209 | −0.062 | 0.0689 |
| VASP | r2scan+rvv10 (spin) | 500 | Co1F6Mn1 | 11.317 | 14 | −67.31991 |  | 0.3071 |
| VASP | r2scan+rvv10 (spin) | 600 | Co1F6Mn1 | 11.270 | 14 | −66.93527 | 0.104 | 0.0128 |
| VASP | r2scan+rvv10 (spin) | 600 | Co1F6Mn1 | 11.283 | 18 | −66.93738 | 0.001 | 0.0049 |
| VASP | r2scan+rvv10 | 500 | Co1F6Mn1 | 11.283 | 30 | −63.59828 |  | 1.2166 |
| VASP | r2scan+rvv10 (spin) | 500 | Co1F6Mn1 | 11.283 | 30 | −66.89870 |  | 0.0152 |
| VASP | r2scan+rvv10 (spin) | 500 | Co1F6Mn1 | 11.283 | 30 | −66.45992 |  | 0.8894 |
| VASP | r2scan+rvv10 (spin) | 500 | Co1F6Mn1 | 11.283 | 30 | −67.39042 |  | 0.1288 |
| VASP | r2scan+rvv10 (spin) | 500 | Co2F12Mn2 | 11.283 | 52 | −134.71378 |  | 0.1288 |
| VASP | r2scan+rvv10 (spin) | 500 | Co1F6Mn1 | 11.283 | 36 | −66.90143 |  | 0.0157 |
| VASP | r2scan+rvv10 (spin) | 500 | Co2F12Mn2 | 11.283 | 52 | −134.75014 |  | 0.1306 |
| VASP | r2scan+rvv10 (spin) | 500 | Co2F12Mn2 | 11.283 | 15 | −134.72156 |  | 0.3004 |
| VASP | r2scan+rvv10 (spin) | 500 | Co2F12Mn2 | 11.283 | 52 | −134.72108 |  | 0.2615 |
| VASP | r2scan+rvv10 (spin) | 500 | Co1F6Mn1 | 12.875 | 23 | −66.75743 |  | 0.9738 |
| VASP | r2scan+rvv10 (spin) | 500 | Co1F6Mn1 | 12.875 | 23 | −66.83354 |  | 0.7562 |
| VASP | r2scan+rvv10 (spin) | 500 | Co2F12Mn2 | 12.875 | 36 | −133.55981 |  | 0.9381 |
| VASP | r2scan+rvv10 (spin) | 500 | Co1F6Mn1 | 12.875 | 24 | −66.75858 |  | 0.9743 |
| VASP | r2scan+rvv10 (spin) | 500 | Co1F6Mn1 | 11.281 | 51 | −67.28013 |  | 0.2717 |
| VASP | r2scan+rvv10 (spin) | 500 | Co1F6Mn1 | 11.283 | 19 | −66.90094 |  | 0.0146 |
| VASP | r2scan+rvv10 (spin) | 500 | Co1F6Mn1 | 11.281 | 51 | −67.28376 |  | 0.3619 |
| VASP | r2scan+rvv10 (spin) | 500 | Co1F6Mn1 | 11.281 | 51 | −67.37059 |  | 0.2479 |
| VASP | r2scan+rvv10 (spin) | 500 | Co1F6Mn1 | 11.281 | 51 | −67.37201 |  | 0.2110 |
| VASP | r2scan+rvv10 (spin) | 600 | Co1F6Mn1 | 11.036 | 14 | −67.44081 | −0.118 | 0.0252 |
| VASP | r2scan+rvv10 (spin) | 500 | O4F2 | 14.758 | 31 | −28.83843 |  | 0.2296 |
| VASP | r2scan+rvv10 | 600 | O4F2 | 12.356 | 26 | −28.93043 | −0.020 | 0.0296 |
| VASP | r2scan+rvv10 | 600 | O4F2 | 12.368 | 31 | −28.93083 | 0.000 | 0.0209 |
| VASP | r2scan+rvv10 | 600 | O4F2 | 12.368 | 158 | −28.93087 | −0.054 | 0.0199 |
| VASP | r2scan+rvv10 (spin) | 500 | Mn2O4 | 9.216 | 24 | −67.52365 |  | 0.0808 |
| VASP | r2scan+rvv10 (spin) | 600 | Mn2O4 | 9.145 | 24 | −67.55967 | 0.190 | 0.0027 |
| VASP | r2scan+rvv10 (spin) | 600 | Mn2O4 | 9.145 | 84 | −67.56318 | 0.190 | 0.0009 |
| VASP | r2scan+rvv10 | 500 | Mn2O4 | 9.145 | 36 | −64.30268 |  | 0.3755 |
| VASP | r2scan+rvv10 (spin) | 500 | Mn2O4 | 9.145 | 36 | −67.52875 |  | 0.0042 |
| VASP | r2scan+rvv10 (spin) | 500 | Mn2O4 | 9.145 | 36 | −67.63208 |  | 0.0850 |
| VASP | r2scan+rvv10 (spin) | 500 | Mn4O8 | 9.145 | 20 | −135.22859 |  | 0.2879 |
| VASP | r2scan+rvv10 (spin) | 500 | Mn2O4 | 9.145 | 40 | −67.52808 |  | 0.0040 |
| VASP | r2scan+rvv10 (spin) | 500 | Mn4O8 | 9.145 | 30 | −135.19733 |  | 0.1274 |
| VASP | r2scan+rvv10 (spin) | 500 | Mn2O4 | 9.145 | 39 | −67.52843 |  | 0.0041 |
| VASP | r2scan+rvv10 (spin) | 500 | Mn4O8 | 9.145 | 26 | −135.25930 |  | 0.0928 |
| VASP | r2scan+rvv10 (spin) | 500 | Mn4O8 | 9.145 | 36 | −135.24292 |  | 0.0984 |
| VASP | r2scan+rvv10 (spin) | 500 | Mn2O4 | 9.145 | 46 | −67.52791 |  | 0.0040 |
| VASP | r2scan+rvv10 (spin) | 600 | Mn4O8 | 9.107 | 8 | −135.30202 | 0.198 | 0.0148 |
| VASP | r2scan+rvv10 (spin) | 600 | Mn2O4 | 9.145 | 84 | −67.66625 | −1.633 | 0.0807 |
| VASP | r2scan+rvv10 (spin) | 500 | Mn16O56 | 17.291 | 4 | −651.72823 |  | 0.6305 |
| VASP | r2scan+rvv10 | 600 | Mn16O56 | 13.248 | 3 | −653.94073 | −0.059 | 0.0336 |
| VASP | r2scan+rvv10 | 600 | Mn16O56 | 13.265 | 4 | −653.94078 | −0.019 | 0.0181 |
| VASP | r2scan+rvv10 | 600 | Mn16O56 | 13.265 | 11 | −653.93989 | −0.070 | 0.0177 |
| VASP | r2scan+rvv10 (spin) | 500 | Mn16O56 | 17.291 | 7 | −651.72526 |  | 0.6308 |
| VASP | r2scan+rvv10 (spin) | 500 | Mn16O56 | 17.291 | 7 | −651.72525 |  | 0.6299 |
| VASP | r2scan+rvv10 | 500 | Mn16O56 | 13.265 | 4 | −653.82599 |  | 0.0308 |
| VASP | r2scan+rvv10 (spin) | 500 | Mn16O56 | 17.291 | 7 | −651.72525 |  | 0.6295 |
| VASP | r2scan+rvv10 (spin) | 500 | Mn16O56 | 17.291 | 7 | −651.72527 |  | 0.6292 |
